# Thermodynamic integration for F1-1: Si4SnPbO12

Its self-consistent runs, the preliminary ones and those for corrections included. Energies and band edges depend on the cutoff and k-points, and different programs and functionals share no zero
| Program | Functional | Cutoff (eV) | Cell | Å³/atom | k-points | Energy (eV) | Pressure (GPa) | Largest force (eV/Å) |
| --- | --- | --- | --- | --- | --- | --- | --- | --- |
| VASP | r2scan+rvv10 | 600 | Pb1Sn1Si4O12 | 9.348 | 12 | −228.46992 | −0.009 | 0.0354 |
| VASP | r2scan+rvv10 | 600 | Pb2Sn2Si8O24 | 9.482 | 7 | −450.07184 | 1.430 | 7.0572 |
| VASP | r2scan+rvv10 | 600 | Pb2Sn2Si8O24 | 10.371 | 6 | −440.12253 | −7.792 | 7.8910 |
| VASP | r2scan+rvv10 | 600 | Pb2Sn2Si8O24 | 9.806 | 7 | −448.11635 | 1.474 | 6.5897 |
| VASP | r2scan+rvv10 | 600 | Pb2Sn2Si8O24 | 9.378 | 6 | −454.21051 | 1.740 | 4.1046 |
| VASP | r2scan+rvv10 | 600 | Pb2Sn2Si8O24 | 9.509 | 7 | −448.10848 | 2.252 | 5.8216 |
| VASP | r2scan+rvv10 | 600 | Pb2Sn2Si8O24 | 9.630 | 6 | −449.74001 | −1.651 | 4.8192 |
| VASP | r2scan+rvv10 | 600 | Pb2Sn2Si8O24 | 10.176 | 7 | −446.18747 | −8.109 | 8.3532 |
| VASP | r2scan+rvv10 | 600 | Pb2Sn2Si8O24 | 9.824 | 6 | −448.13301 | −5.273 | 5.7903 |
| VASP | r2scan+rvv10 | 600 | Pb2Sn2Si8O24 | 9.704 | 7 | −447.52466 | −1.472 | 6.6021 |
| VASP | r2scan+rvv10 | 600 | Pb2Sn2Si8O24 | 9.943 | 6 | −450.28391 | −7.488 | 6.5792 |
| VASP | r2scan+rvv10 | 600 | Pb2Sn2Si8O24 | 9.564 | 7 | −453.15498 | −0.496 | 3.9841 |
| VASP | r2scan+rvv10 | 600 | Pb2Sn2Si8O24 | 9.423 | 6 | −450.21942 | 3.372 | 5.6238 |
| VASP | r2scan+rvv10 | 600 | Pb2Sn2Si8O24 | 9.971 | 7 | −444.97448 | −0.152 | 6.7921 |
